# Phonons of Au in DFT: KH2Pb2AuO4

Calculated with VASP (r²SCAN+rVV10) and phonopy.

## The displacements

| Run | Atom | Displacement (Å) | Energy above the undisplaced cell (meV) | Restoring force over displacement (eV/Å²) | Electronic steps |
| --- | --- | --- | --- | --- | --- |
| 1 | Au 1 | −0.0047 −0.0189 −0.0047 | 1.22 | 6.091 | 9 |
| 2 | Au 1 | 0.0047 0.0189 0.0047 | 1.22 | 6.094 | 9 |

## The run that the report quotes

```
DAV:   3    -0.133454512778E+04   -0.17550E-01   -0.38417E-01 22836   0.292E+00    0.127E+00
DAV:   4    -0.133452304022E+04    0.22088E-01   -0.91323E-02 22952   0.197E+00    0.192E-01
DAV:   5    -0.133452383387E+04   -0.79365E-03   -0.37080E-03 22716   0.490E-01    0.103E-01
DAV:   6    -0.133452396794E+04   -0.13407E-03   -0.25777E-04 24102   0.111E-01    0.311E-02
DAV:   7    -0.133452399793E+04   -0.29986E-04   -0.23279E-05 20782   0.275E-02    0.122E-02
DAV:   8    -0.133452400115E+04   -0.32243E-05   -0.11941E-06  8862   0.110E-02    0.794E-03
DAV:   9    -0.133452400154E+04   -0.39495E-06   -0.10146E-06  8118   0.673E-03
   1 F= -.13345240E+04 E0= -.13345023E+04  d E =-.434809E-01
```

```
  FREE ENERGIE OF THE ION-ELECTRON SYSTEM (eV)
  ---------------------------------------------------
  free  energy   TOTEN  =     -1334.52400154 eV

  energy  without entropy=    -1334.48052060  energy(sigma->0) =    -1334.50226107
 POSITION                                       TOTAL-FORCE (eV/Angst)
 -----------------------------------------------------------------------------------
     -2.04666     -8.18666     -2.04666        -0.027500     -0.115530     -0.027500
     -2.05138     -6.15414     -0.00000        -0.001663      0.024067      0.027283
     -2.05138     -4.10276      2.05138        -0.000032     -0.001337     -0.001833
     -2.05138     -2.05138      4.10276        -0.000321      0.000725     -0.000321
     -4.10276     -8.20552      4.10276         0.001790     -0.001129     -0.000009
     -6.15414     -2.05138     -0.00000         0.009799     -0.007248      0.009799
     -6.15414     -0.00000      2.05138        -0.000508     -0.001475      0.001324
     -0.00000     -4.10276      4.10276        -0.001730      0.011741     -0.016764
     -2.05138    -10.25689      4.10276         0.000074      0.006103      0.000074
     -2.05138     -2.05138      0.00000         0.024702      0.021853     -0.002651
     -4.10276     -2.05138      2.05138        -0.001108      0.000166     -0.001108
     -4.10276     -0.00000      4.10276        -0.000917     -0.007403     -0.000020
     -6.15414     -6.15414      4.10276         0.027283      0.024067     -0.001663
     -6.15414      2.05138      0.00000        -0.000443      0.005701     -0.000443
     -0.00000     -2.05138      2.05138        -0.001493      0.012036     -0.016643
     -4.10276     -0.00000      0.00000         0.001324     -0.001475     -0.000508
     -4.10276      2.05138      2.05138        -0.000138      0.001172     -0.000138
     -6.15414     -4.10276      2.05138         0.000076     -0.000024     -0.000761
     -2.05138     -0.00000      2.05138        -0.000020     -0.007403     -0.000917
     -4.10276     -6.15414      2.05138         0.000188      0.000493      0.000188
     -4.10276     -4.10276      4.10276        -0.001833     -0.001337     -0.000032
     -2.05138     -8.20552      2.05138        -0.000009     -0.001129      0.001790
     -2.05138     -6.15414      4.10276         0.009296     -0.008241      0.009296
     -2.05138      2.05138      0.00000        -0.016764      0.011741     -0.001730
     -6.15414     -2.05138      4.10276        -0.002651      0.021853      0.024702
     -4.10276      4.10276      0.00000        -0.016643      0.012036     -0.001493
     -4.10276     -4.10276     -0.00000        -0.000761     -0.000024      0.000076
 -----------------------------------------------------------------------------------
    total drift:                               -0.000022      0.000243     -0.000022
```

## Frequencies at the wave vectors that the supercell holds, in THz

(−0.333, −0.333, −0.333): 1.44 1.44 3.79

(0.111, 0.111, 0.444): 1.53 1.83 4.01

(0.111, −0.222, −0.222): 1.73 1.73 3.54

(0.333, 0.000, −0.333): 2.01 3.40 3.49

(0.444, −0.222, 0.444): 2.22 2.90 3.95
